# Inelastic neutron scattering: Cs16ScGaFeCoH28, polymorph S57

The nominal charges in Cs16ScGaFeCoH28 are Cs +1, Sc +3, Ga +3, Fe +3, Co +3 and H -1.

Inelastic neutron scattering of polymorph S57: peaks of a powder's coherent one-phonon spectrum at 20 K, from the learned potential's phonons, averaged over Q from 2 to 10 1/Å
A peak is a bin, 1.29 meV wide, that stands over three combined standard errors above the dip between it and any higher one. The search starts after the first bin that lies wholly above 0.1 THz, and at most the ten highest are listed. The spectrum is highest at 1.9 meV, with S = 0.2454 ±0.0051, but that bin doesn't pass this test, so the table omits it.
| Energy (meV) | THz | S (fm² per meV and atom) | Standard error of S over ten batches of directions |
| --- | --- | --- | --- |
| 14.9 | 3.60 | 0.0985 | ±0.0030 |
| 22.7 | 5.48 | 0.0521 | ±0.0017 |
| 33.0 | 7.98 | 0.0365 | ±0.0007 |
| 47.3 | 11.43 | 0.0496 | ±0.0009 |
| 51.1 | 12.37 | 0.0526 | ±0.0007 |
| 61.5 | 14.87 | 0.0478 | ±0.0008 |
| 70.6 | 17.06 | 0.0409 | ±0.0005 |
| 74.5 | 18.00 | 0.0391 | ±0.0005 |
| 90.0 | 21.76 | 0.0425 | ±0.0006 |
| 96.5 | 23.33 | 0.0465 | ±0.0005 |

Limits and warnings
The bars cover the sampling alone. Incoherent scattering, absorption, scattering by several phonons and the modes' widths are left out, as is which Q and E an instrument can reach.
In S57 44% of the rms force at 300 K isn't harmonic, so its values at that temperature and above are rough.
For Cs in S57 44% of the rms force isn't harmonic at 100 K, so that element's motion is rough from there.
No separate long-range electric term is added to the phonons, so the splitting of longitudinal from transverse optical modes is missing at Γ and rough near it.
The potential has no spins, and magnetic scattering is left out.
Ordinary hydrogen scatters mostly incoherently, so a measured spectrum would follow its own motion instead.

Wall time and hardware
The phonons, the pair distributions and the neutron spectra together, in the learned potential, for S57 (48 atoms in the cell): 23 s on one H100 and 20 CPU cores, both shared with up to five other calculations.
